# A comparison of methods: Ge2Bi3Sb3F32 (part 1 of 2)

The nominal charges in Ge2Bi3Sb3F32 are Ge +4, Bi +3, Sb +5 and F -1.

VASP's OUTCAR for polymorph F2, relaxed in r2SCAN+D3(BJ)
  FREE ENERGIE OF THE ION-ELECTRON SYSTEM (eV)
  ---------------------------------------------------
  free  energy   TOTEN  =      -482.5873484425 eV
  energy  without entropy=     -482.5873484425  energy(sigma->0) =     -482.58734844
 Edisp (eV)   -1.96271
  in kB      -3.73359    -3.63461    -4.05541     0.14500     0.09551    -0.18249
  external pressure =       -3.81 kB  Pullay stress =        0.00 kB
 VOLUME and BASIS-vectors are now :
 -----------------------------------------------------------------------------
  energy-cutoff  :      600.00
  volume of cell :      595.76
      direct lattice vectors                 reciprocal lattice vectors
     8.134595776  0.002851375 -0.002871688     0.122929507 -0.051194502 -0.057154237
     3.580461437  8.599055696 -0.001399972    -0.000041824  0.116308767 -0.002987484
     4.051464736  0.220217476  8.516790128     0.000041442  0.000001857  0.117395365
  length of vectors
     8.134596782  9.314690812  9.433905677     0.144910826  0.116347136  0.117395373

VASP's OUTCAR for polymorph F2, relaxed in r2SCAN+D4
  FREE ENERGIE OF THE ION-ELECTRON SYSTEM (eV)
  ---------------------------------------------------
  free  energy   TOTEN  =      -482.5693960192 eV
  energy  without entropy=     -482.5693960192  energy(sigma->0) =     -482.56939602
  Edisp (eV):   -1.95793
  in kB      -2.02857    -1.97355    -1.93383     0.15084     0.04902    -0.01976
  external pressure =       -1.98 kB  Pullay stress =        0.00 kB
 VOLUME and BASIS-vectors are now :
 -----------------------------------------------------------------------------
  energy-cutoff  :      600.00
  volume of cell :      593.49
      direct lattice vectors                 reciprocal lattice vectors
     8.129145682  0.012868032 -0.006139776     0.123052350 -0.051395706 -0.057148389
     3.588634898  8.588423134  0.003182775    -0.000186759  0.116514985 -0.003073460
     4.045600927  0.230790854  8.503460079     0.000088918 -0.000080720  0.117559075
  length of vectors
     8.129158185  9.308024629  9.419606393     0.145083899  0.116555664  0.117559137

VASP's OUTCAR for polymorph F1, relaxed in r2SCAN+D3(BJ)
  FREE ENERGIE OF THE ION-ELECTRON SYSTEM (eV)
  ---------------------------------------------------
  free  energy   TOTEN  =      -482.5655796576 eV
  energy  without entropy=     -482.5655796576  energy(sigma->0) =     -482.56557966
 Edisp (eV)   -1.95703
  in kB      -1.33660    -1.38649    -1.41702    -0.04654    -0.01613     0.08810
  external pressure =       -1.38 kB  Pullay stress =        0.00 kB
 VOLUME and BASIS-vectors are now :
 -----------------------------------------------------------------------------
  energy-cutoff  :      600.00
  volume of cell :      596.34
      direct lattice vectors                 reciprocal lattice vectors
     8.373071219  0.005452116  0.003564278     0.119485941 -0.058128646 -0.041345448
     4.008426349  8.237975120  0.002134592    -0.000077674  0.121427696 -0.003273635
     3.107406232  0.235176471  8.649582631    -0.000049218 -0.000006013  0.115630360
  length of vectors
     8.373073753  9.161425677  9.193832778     0.139159173  0.121471841  0.115630371

VASP's OUTCAR for polymorph F1, relaxed in r2SCAN+D4
  FREE ENERGIE OF THE ION-ELECTRON SYSTEM (eV)
  ---------------------------------------------------
  free  energy   TOTEN  =      -482.5562108058 eV
  energy  without entropy=     -482.5562108058  energy(sigma->0) =     -482.55621081
  Edisp (eV):   -1.94095
  in kB      -1.93770    -1.92577    -2.00934     0.02483     0.00386     0.06033
  external pressure =       -1.96 kB  Pullay stress =        0.00 kB
 VOLUME and BASIS-vectors are now :
 -----------------------------------------------------------------------------
  energy-cutoff  :      600.00
  volume of cell :      597.77
      direct lattice vectors                 reciprocal lattice vectors
     8.379577701  0.003075690  0.003039895     0.119374048 -0.058053434 -0.041302144
     4.009201363  8.242783853  0.001759951    -0.000043351  0.121340020 -0.003268920
     3.109210774  0.234333465  8.657061710    -0.000041909 -0.000004283  0.115527802
  length of vectors
     8.379578817  9.166088823  9.201457562     0.139018817  0.121384052  0.115527809

VASP's OUTCAR for polymorph S10, relaxed in r2SCAN+D3(BJ)
  FREE ENERGIE OF THE ION-ELECTRON SYSTEM (eV)
  ---------------------------------------------------
  free  energy   TOTEN  =      -482.2562612450 eV
  energy  without entropy=     -482.2562612450  energy(sigma->0) =     -482.25626125
 Edisp (eV)   -1.91960
  in kB      -1.78999    -1.77799    -1.84556    -0.06432     0.02383     0.07601
  external pressure =       -1.80 kB  Pullay stress =        0.00 kB
 VOLUME and BASIS-vectors are now :
 -----------------------------------------------------------------------------
  energy-cutoff  :      600.00
  volume of cell :      607.73
      direct lattice vectors                 reciprocal lattice vectors
     8.346875319 -0.003261256 -0.001606393     0.119777099 -0.052529261 -0.039952509
     3.678928008  8.384224105  0.005862547     0.000045326  0.119256343 -0.006593420
     3.106046870  0.478844970  8.682305957     0.000022130 -0.000090244  0.115173835
  length of vectors
     8.346876111  9.155859299  9.233593905     0.136755547  0.119438480  0.115173873

VASP's OUTCAR for polymorph S10, relaxed in r2SCAN+D4
  FREE ENERGIE OF THE ION-ELECTRON SYSTEM (eV)
  ---------------------------------------------------
  free  energy   TOTEN  =      -482.2517467727 eV
  energy  without entropy=     -482.2517467727  energy(sigma->0) =     -482.25174677
  Edisp (eV):   -1.90348
  in kB      -2.72370    -2.74956    -2.68366    -0.05293    -0.00956    -0.05696
  external pressure =       -2.72 kB  Pullay stress =        0.00 kB
 VOLUME and BASIS-vectors are now :
 -----------------------------------------------------------------------------
  energy-cutoff  :      600.00
  volume of cell :      610.75
      direct lattice vectors                 reciprocal lattice vectors
     8.353351090  0.000790319 -0.005822055     0.119689698 -0.052512191 -0.039750863
     3.685857070  8.395619841  0.007213046    -0.000015883  0.119122388 -0.006618641
     3.104310659  0.484212147  8.707407524     0.000080042 -0.000133790  0.114823649
  length of vectors
     8.353353156  9.169079936  9.256897529     0.136613635  0.119306119  0.114823755

VASP's OUTCAR for polymorph S5, relaxed in r2SCAN+D3(BJ)
  FREE ENERGIE OF THE ION-ELECTRON SYSTEM (eV)
  ---------------------------------------------------
  free  energy   TOTEN  =      -482.44538374 eV
  energy  without entropy=     -482.44538374  energy(sigma->0) =     -482.44538374
 Edisp (eV)   -1.91688
  in kB      -2.45638    -2.40667    -2.52551     0.00175    -0.10549     0.03723
  external pressure =       -2.46 kB  Pullay stress =        0.00 kB
 VOLUME and BASIS-vectors are now :
 -----------------------------------------------------------------------------
  energy-cutoff  :      600.00
  volume of cell :      609.52
      direct lattice vectors                 reciprocal lattice vectors
     8.167422257  0.016792495  0.006736209     0.122549690 -0.030652462 -0.059429815
     2.155252893  8.616799060 -0.000008957    -0.000245079  0.116113683  0.007693435
     4.062308987 -0.565792780  8.668673176    -0.000095231  0.000023939  0.115404097
  length of vectors
     8.167442298  8.882248649  9.590014098     0.139606242  0.116368537  0.115404139

VASP's OUTCAR for polymorph S5, relaxed in r2SCAN+D4
  FREE ENERGIE OF THE ION-ELECTRON SYSTEM (eV)
  ---------------------------------------------------
  free  energy   TOTEN  =      -482.43736622 eV
  energy  without entropy=     -482.43736622  energy(sigma->0) =     -482.43736622
  Edisp (eV):   -1.90853
  in kB      -4.09456    -4.07845    -4.17106     0.00045    -0.07929     0.03034
  external pressure =       -4.11 kB  Pullay stress =        0.00 kB
 VOLUME and BASIS-vectors are now :
 -----------------------------------------------------------------------------
  energy-cutoff  :      600.00
  volume of cell :      609.44
      direct lattice vectors                 reciprocal lattice vectors
     8.165837342  0.017930543  0.007583346     0.122583968 -0.030671818 -0.059443688
     2.156036122  8.617504288 -0.000320604    -0.000262103  0.116108741  0.007700573
     4.062340365 -0.565791801  8.669241105    -0.000107239  0.000031124  0.115402633
  length of vectors
     8.165860549  8.883122875  9.590540701     0.139646488  0.116364115  0.115402687

VASP's OUTCAR for polymorph S5, relaxed in r2SCAN+rVV10
  FREE ENERGIE OF THE ION-ELECTRON SYSTEM (eV)
  ---------------------------------------------------
  free  energy   TOTEN  =      -468.43626999 eV
  energy  without entropy=     -468.43626999  energy(sigma->0) =     -468.43626999
  in kB      -2.73715    -2.94349    -2.84797    -0.16444     0.03015    -0.00309
  external pressure =       -2.84 kB  Pullay stress =        0.00 kB
 VOLUME and BASIS-vectors are now :
 -----------------------------------------------------------------------------
  energy-cutoff  :      600.00
  volume of cell :      604.81
      direct lattice vectors                 reciprocal lattice vectors
     8.152711543 -0.033406875  0.004270363     0.122562399 -0.031061400 -0.059373258
     2.168898430  8.573678107 -0.008169524     0.000473510  0.116523477  0.007562369
     4.042209695 -0.577575194  8.646370823    -0.000060085  0.000125438  0.115691930
  length of vectors
     8.152781106  8.843762967  9.562048982     0.139683700  0.116769578  0.115692013

VASP's OUTCAR for polymorph S4, relaxed in r2SCAN+D3(BJ)
  FREE ENERGIE OF THE ION-ELECTRON SYSTEM (eV)
  ---------------------------------------------------
  free  energy   TOTEN  =      -482.49293405 eV
  energy  without entropy=     -482.49293405  energy(sigma->0) =     -482.49293405
 Edisp (eV)   -1.99073
  in kB      -1.77989    -1.81825    -1.82335    -0.03484     0.02723    -0.00168
  external pressure =       -1.81 kB  Pullay stress =        0.00 kB
 VOLUME and BASIS-vectors are now :
 -----------------------------------------------------------------------------
  energy-cutoff  :      600.00
  volume of cell :      587.88
      direct lattice vectors                 reciprocal lattice vectors
     8.108732378  0.001906023 -0.001106239     0.123321158 -0.018415496 -0.051374581
     1.275302014  8.551169607 -0.003937953    -0.000029058  0.116942103 -0.011503194
     3.656405897  0.834831013  8.477701840     0.000016078  0.000051917  0.117944449
  length of vectors
     8.108732677  8.645745334  9.270257569     0.134857651  0.117506510  0.117944461

VASP's OUTCAR for polymorph S4, relaxed in r2SCAN+D4
  FREE ENERGIE OF THE ION-ELECTRON SYSTEM (eV)
  ---------------------------------------------------
  free  energy   TOTEN  =      -482.48074969 eV
  energy  without entropy=     -482.48074969  energy(sigma->0) =     -482.48074969
  Edisp (eV):   -1.95611
  in kB      -3.78144    -3.66003    -3.68990     0.07902     0.03141     0.02011
  external pressure =       -3.71 kB  Pullay stress =        0.00 kB
 VOLUME and BASIS-vectors are now :
 -----------------------------------------------------------------------------
  energy-cutoff  :      600.00
  volume of cell :      593.97
      direct lattice vectors                 reciprocal lattice vectors
     8.126597132  0.016064113  0.001271753     0.123098004 -0.018844493 -0.051242681
     1.308688094  8.594120289 -0.016684221    -0.000228276  0.116371556 -0.011243664
     3.667803757  0.829044717  8.506120018    -0.000018852  0.000231073  0.117548021
  length of vectors
     8.126613109  8.693206913  9.300224584     0.134662712  0.116913691  0.117548250

VASP's OUTCAR for polymorph S38, relaxed in r2SCAN+D3(BJ)
  FREE ENERGIE OF THE ION-ELECTRON SYSTEM (eV)
  ---------------------------------------------------
  free  energy   TOTEN  =      -481.96184121 eV
  energy  without entropy=     -481.96184121  energy(sigma->0) =     -481.96184121
 Edisp (eV)   -1.88916
  in kB      -1.65833    -1.47543    -1.86583     0.04925    -0.17150     0.01408
  external pressure =       -1.67 kB  Pullay stress =        0.00 kB
 VOLUME and BASIS-vectors are now :
 -----------------------------------------------------------------------------
  energy-cutoff  :      600.00
  volume of cell :      621.92
      direct lattice vectors                 reciprocal lattice vectors
     6.141787454 -0.005220082 -0.005521921     0.162768310 -0.031782635 -0.026390730
     1.700317588  8.734758998 -0.032429605     0.000093263  0.114450408 -0.004461688
     1.966649327  0.450119224 11.587485932     0.000077827  0.000305164  0.086274934
  length of vectors
     6.141792155  8.898772181 11.761808837     0.167928941  0.114537379  0.086275509

VASP's OUTCAR for polymorph S38, relaxed in r2SCAN+D4
  FREE ENERGIE OF THE ION-ELECTRON SYSTEM (eV)
  ---------------------------------------------------
  free  energy   TOTEN  =      -481.97555111 eV
  energy  without entropy=     -481.97555111  energy(sigma->0) =     -481.97555111
  Edisp (eV):   -1.88188
  in kB      -3.37534    -3.09397    -3.19756    -0.04988     0.00947    -0.07698
  external pressure =       -3.22 kB  Pullay stress =        0.00 kB
 VOLUME and BASIS-vectors are now :
 -----------------------------------------------------------------------------
  energy-cutoff  :      600.00
  volume of cell :      628.38
      direct lattice vectors                 reciprocal lattice vectors
     6.176613808 -0.013930970  0.005191155     0.161852134 -0.031527329 -0.026454667
     1.697721994  8.724394868 -0.010468558     0.000262331  0.114564460 -0.004685409
     1.997296978  0.472167395 11.656945115    -0.000071842  0.000116925  0.085793342
  length of vectors
     6.176631699  8.888050145 11.836237016     0.167002800  0.114660531  0.085793452

VASP's OUTCAR for polymorph S30, relaxed in r2SCAN+D3(BJ)
  FREE ENERGIE OF THE ION-ELECTRON SYSTEM (eV)
  ---------------------------------------------------
  free  energy   TOTEN  =      -482.12663972 eV
  energy  without entropy=     -482.12663972  energy(sigma->0) =     -482.12663972
 Edisp (eV)   -1.93474
  in kB      -1.65858    -1.63304    -1.65735     0.02937     0.01339    -0.01472
  external pressure =       -1.65 kB  Pullay stress =        0.00 kB
 VOLUME and BASIS-vectors are now :
 -----------------------------------------------------------------------------
  energy-cutoff  :      600.00
  volume of cell :      603.61
      direct lattice vectors                 reciprocal lattice vectors
     8.345103579  0.003524939 -0.004551960     0.119827054 -0.054758749 -0.049176238
     3.860756742  8.450428070 -0.002272771    -0.000056594  0.118359803 -0.012099365
     3.913222540  0.876811923  8.558946829     0.000063713  0.000002307  0.116807438
  length of vectors
     8.345105565  9.290596448  9.451861225     0.140624840  0.118976639  0.116807456

VASP's OUTCAR for polymorph S30, relaxed in r2SCAN+D4
  FREE ENERGIE OF THE ION-ELECTRON SYSTEM (eV)
  ---------------------------------------------------
  free  energy   TOTEN  =      -482.12080922 eV
  energy  without entropy=     -482.12080922  energy(sigma->0) =     -482.12080922
  Edisp (eV):   -1.92034
  in kB      -3.09228    -3.08121    -3.04043     0.04350    -0.02980    -0.01672
  external pressure =       -3.07 kB  Pullay stress =        0.00 kB
 VOLUME and BASIS-vectors are now :
 -----------------------------------------------------------------------------
  energy-cutoff  :      600.00
  volume of cell :      606.07
      direct lattice vectors                 reciprocal lattice vectors
     8.355736684  0.003835845 -0.014101082     0.119620291 -0.054644942 -0.049212956
     3.864653241  8.463321996 -0.003795705    -0.000074607  0.118185573 -0.012059955
     3.924440459  0.876544329  8.565711770     0.000196889 -0.000037587  0.116658171
  length of vectors
     8.355749463  9.303944233  9.462609630     0.140417231  0.118799317  0.116658343

VASP's OUTCAR for polymorph S30, relaxed in r2SCAN+rVV10
  FREE ENERGIE OF THE ION-ELECTRON SYSTEM (eV)
  ---------------------------------------------------
  free  energy   TOTEN  =      -468.10539505 eV
  energy  without entropy=     -468.10539505  energy(sigma->0) =     -468.10539505
  in kB      -1.74814    -1.84481    -1.67159    -0.11539     0.07622     0.03176
  external pressure =       -1.75 kB  Pullay stress =        0.00 kB
 VOLUME and BASIS-vectors are now :
 -----------------------------------------------------------------------------
  energy-cutoff  :      600.00
  volume of cell :      592.00
      direct lattice vectors                 reciprocal lattice vectors
     8.301676431 -0.004773525  0.061406340     0.120791051 -0.055253082 -0.049375627
     3.841281131  8.382711809  0.016642329     0.000157684  0.119244801 -0.012048016
     3.879638000  0.856919537  8.532106459    -0.000869652  0.000165068  0.117583212
  length of vectors
     8.301904908  9.220931351  9.411840560     0.141708623  0.119852000  0.117586544

VASP's OUTCAR for polymorph S6, relaxed in r2SCAN+D3(BJ)
  FREE ENERGIE OF THE ION-ELECTRON SYSTEM (eV)
  ---------------------------------------------------
  free  energy   TOTEN  =      -482.49261251 eV
  energy  without entropy=     -482.49261251  energy(sigma->0) =     -482.49261251
 Edisp (eV)   -1.97484
  in kB      -5.33613    -5.21969    -5.22383     0.11629     0.02031    -0.02215
  external pressure =       -5.26 kB  Pullay stress =        0.00 kB
 VOLUME and BASIS-vectors are now :
 -----------------------------------------------------------------------------
  energy-cutoff  :      600.00
  volume of cell :      592.54
      direct lattice vectors                 reciprocal lattice vectors
     8.138550764  0.003819979 -0.003693923     0.122863428 -0.031805437 -0.051774117
     2.195394983  8.454549202  0.016091478    -0.000055715  0.118294789 -0.000422196
     3.637022981  0.032445703  8.610966084     0.000052810 -0.000234704  0.116109567
  length of vectors
     8.138552499  8.734953937  9.347605350     0.137067746  0.118295555  0.116109816

VASP's OUTCAR for polymorph S6, relaxed in r2SCAN+D4
  FREE ENERGIE OF THE ION-ELECTRON SYSTEM (eV)
  ---------------------------------------------------
  free  energy   TOTEN  =      -482.48049703 eV
  energy  without entropy=     -482.48049703  energy(sigma->0) =     -482.48049703
  Edisp (eV):   -1.95748
  in kB      -2.38359    -2.27558    -2.31511     0.08492     0.03780    -0.02039
  external pressure =       -2.32 kB  Pullay stress =        0.00 kB
 VOLUME and BASIS-vectors are now :
 -----------------------------------------------------------------------------
  energy-cutoff  :      600.00
  volume of cell :      593.98
      direct lattice vectors                 reciprocal lattice vectors
     8.143427327  0.002133233 -0.005094700     0.122774385 -0.031756525 -0.051712461
     2.194959528  8.462252782  0.014562589    -0.000031212  0.118180636 -0.000405516
     3.637723312  0.030531322  8.617839156     0.000072635 -0.000218478  0.116008483
  length of vectors
     8.143429200  8.742298413  9.354203054     0.136953296  0.118181336  0.116008711

VASP's OUTCAR for polymorph S6, relaxed in r2SCAN+rVV10
  FREE ENERGIE OF THE ION-ELECTRON SYSTEM (eV)
  ---------------------------------------------------
  free  energy   TOTEN  =      -468.53521851 eV
  energy  without entropy=     -468.53521851  energy(sigma->0) =     -468.53521851
  in kB      -0.75281    -1.11429    -0.85990     0.02598    -0.00737     0.00528
  external pressure =       -0.91 kB  Pullay stress =        0.00 kB
 VOLUME and BASIS-vectors are now :
 -----------------------------------------------------------------------------
  energy-cutoff  :      600.00
  volume of cell :      583.78
      direct lattice vectors                 reciprocal lattice vectors
     8.110020630  0.000684265  0.099765564     0.123929195 -0.032187309 -0.050581604
     2.183385189  8.407946973 -0.000870187    -0.000002941  0.118935802 -0.000576635
     3.522846852  0.041805019  8.604669485    -0.001436879  0.000385219  0.116802371
  length of vectors
     8.110634269  8.686814372  9.297985510     0.137669775  0.118937200  0.116811844

VASP's OUTCAR for polymorph F3, relaxed in r2SCAN+D3(BJ)
  FREE ENERGIE OF THE ION-ELECTRON SYSTEM (eV)
  ---------------------------------------------------
  free  energy   TOTEN  =      -482.42638749 eV
  energy  without entropy=     -482.42638749  energy(sigma->0) =     -482.42638749
 Edisp (eV)   -1.97509
  in kB      -2.68993    -2.26983    -2.59371    -0.06254     0.11698     0.01363
  external pressure =       -2.52 kB  Pullay stress =        0.00 kB
 VOLUME and BASIS-vectors are now :
 -----------------------------------------------------------------------------
  energy-cutoff  :      600.00
  volume of cell :      592.39
      direct lattice vectors                 reciprocal lattice vectors
     8.107997082 -0.007401941  0.003715678     0.123305158 -0.058384583 -0.051139157
     3.957676676  8.350783139  0.008700898     0.000112764  0.119703727 -0.007602452
     3.889305579  0.551905917  8.747673412    -0.000052487 -0.000094264  0.114345394
  length of vectors
     8.108001312  9.241150329  9.589217285     0.145698781  0.119944955  0.114345445

VASP's OUTCAR for polymorph F3, relaxed in r2SCAN+D4
  FREE ENERGIE OF THE ION-ELECTRON SYSTEM (eV)
  ---------------------------------------------------
  free  energy   TOTEN  =      -482.41618947 eV
  energy  without entropy=     -482.41618947  energy(sigma->0) =     -482.41618947
  Edisp (eV):   -1.95978
  in kB      -2.84220    -2.39993    -2.67875    -0.03950     0.09455     0.01330
  external pressure =       -2.64 kB  Pullay stress =        0.00 kB
 VOLUME and BASIS-vectors are now :
 -----------------------------------------------------------------------------
  energy-cutoff  :      600.00
  volume of cell :      593.71
      direct lattice vectors                 reciprocal lattice vectors
     8.110811798 -0.005476819  0.004270225     0.123279700 -0.058386607 -0.051102664
     3.961036926  8.357522482  0.006811010     0.000084754  0.119618678 -0.007562424
     3.891385083  0.550938384  8.758082731    -0.000060174 -0.000064558  0.114211039
  length of vectors
     8.110814771  9.248677849  9.599501242     0.145665242  0.119857522  0.114211073

VASP's OUTCAR for polymorph S8, relaxed in r2SCAN+D3(BJ)
  FREE ENERGIE OF THE ION-ELECTRON SYSTEM (eV)
  ---------------------------------------------------
  free  energy   TOTEN  =      -482.41653470 eV
  energy  without entropy=     -482.41653470  energy(sigma->0) =     -482.41653470
 Edisp (eV)   -1.88918
  in kB      -0.87594    -1.08656    -1.15546    -0.04945    -0.06615     0.11416
  external pressure =       -1.04 kB  Pullay stress =        0.00 kB
 VOLUME and BASIS-vectors are now :
 -----------------------------------------------------------------------------
  energy-cutoff  :      600.00
  volume of cell :      617.30
      direct lattice vectors                 reciprocal lattice vectors
     8.405196824 -0.001555216  0.011493083     0.119009411 -0.052213555 -0.032952866
     3.685977261  8.395514292  0.009296159     0.000045190  0.119110133 -0.016930921
     2.968637671  1.242908806  8.751868058    -0.000156333 -0.000057950  0.114322578
  length of vectors
     8.405204825  9.169033483  9.324849941     0.134072319  0.120307447  0.114322700

VASP's OUTCAR for polymorph S8, relaxed in r2SCAN+D4
  FREE ENERGIE OF THE ION-ELECTRON SYSTEM (eV)
  ---------------------------------------------------
  free  energy   TOTEN  =      -482.41238454 eV
  energy  without entropy=     -482.41238454  energy(sigma->0) =     -482.41238454
  Edisp (eV):   -1.87897
  in kB      -1.45292    -1.70734    -1.76759    -0.05407    -0.07322     0.09401
  external pressure =       -1.64 kB  Pullay stress =        0.00 kB
 VOLUME and BASIS-vectors are now :
 -----------------------------------------------------------------------------
  energy-cutoff  :      600.00
  volume of cell :      618.81
      direct lattice vectors                 reciprocal lattice vectors
     8.410615508 -0.001188775  0.008483128     0.118923150 -0.052184399 -0.032880317
     3.688720612  8.401738051  0.007135737     0.000033870  0.119022476 -0.016900917
     2.967463447  1.243056881  8.760010565    -0.000115192 -0.000046418  0.114200722
  length of vectors
     8.410619870  9.175833093  9.332138813     0.133966572  0.120216438  0.114200789
